# Adsorption by DFT for F1-1: Hf8GaMo4

Its self-consistent runs, the preliminary ones and those for corrections included. Energies and band edges depend on the cutoff and k-points, and different programs and functionals share no zero. A gap that is reported also takes in k-points off these meshes
| Program | Functional | Cutoff (eV) | Cell | Å³/atom | k-points | Energy (eV) | Band edges on its mesh (eV) | Pressure (GPa) | Largest force (eV/Å) |
| --- | --- | --- | --- | --- | --- | --- | --- | --- | --- |
| Our DFT code | r2scan+rvv10 | 500 | Hf16Mo8Ga2 | 19.594 | 7 | −298995.21341 |  | 0.154 | 0.0738 |
| Our DFT code | r2scan+rvv10 | 500 | Hf16Mo8Ga2 | 19.609 | 24 | −298995.20576 |  | 0.000 | 0.0098 |
| Our DFT code | r2scan+rvv10 | 500 | Hf16Mo8Ga2 | 19.609 | 39 | −298995.20761 |  | −0.007 | 0.0117 |
| Our DFT code | r2scan+rvv10 | 500 | Ga2Hf16Mo8 | 58.356 | 9 | −298976.59296 |  | −0.860 | 0.0126 |
| Our DFT code | r2scan+rvv10 | 500 | Ga2Hf16Mo8H1 | 56.195 | 5 | −298993.75476 |  | −0.864 | 0.2247 |
| Our DFT code | r2scan+rvv10 | 500 | Ga2Hf16Mo8H1 | 56.195 | 4 | −298993.39963 |  | −0.926 | 0.3197 |
| Our DFT code | r2scan+rvv10 | 500 | Ga2Hf16Mo8H1 | 56.195 | 5 | −298993.57903 |  | −0.782 | 0.2074 |
| Our DFT code | r2scan+rvv10 | 500 | Ga2Hf16Mo8H1 | 56.195 | 5 | −298993.32519 |  | −0.795 | 0.1303 |
| Our DFT code | r2scan+rvv10 | 500 | Ga2Hf16Mo8H1 | 56.195 | 5 | −298993.61156 |  | −0.899 | 0.1899 |
| Our DFT code | r2scan+rvv10 | 500 | Ga2Hf16Mo8H1 | 56.195 | 7 | −298993.74193 |  | −0.792 | 0.1038 |
| Our DFT code | r2scan+rvv10 | 500 | Ga2Hf16Mo8H1 | 56.195 | 7 | −298993.61435 |  | −0.818 | 0.1354 |
| Our DFT code | r2scan+rvv10 | 500 | Ga2Hf16Mo8H1 | 56.195 | 7 | −298993.57170 |  | −0.777 | 0.1645 |
| Our DFT code | r2scan+rvv10 | 500 | Ga2Hf16Mo8H1 | 56.195 | 6 | −298993.40252 |  | −0.954 | 0.1018 |
| Our DFT code | r2scan+rvv10 | 500 | Ga2Hf16Mo8H1 | 56.195 | 13 | −298993.73620 |  | −0.802 | 0.0850 |
| Our DFT code | r2scan+rvv10 | 500 | Ga2Hf16Mo8 | 58.356 | 9 | −298976.57435 |  | −0.858 | 0.0127 |
| Our DFT code | r2scan+rvv10 | 500 | Ga2Hf16Mo8O1 | 56.195 | 4 | −299548.73140 |  | −1.111 | 0.3235 |
| Our DFT code | r2scan+rvv10 | 500 | Ga2Hf16Mo8O1 | 56.195 | 5 | −299548.44419 | 4.0931 4.1122 | −0.952 | 0.4668 |
| Our DFT code | r2scan+rvv10 | 500 | Ga2Hf16Mo8O1 | 56.195 | 6 | −299548.73603 |  | −1.026 | 0.3641 |
| Our DFT code | r2scan+rvv10 | 500 | Ga2Hf16Mo8O1 | 56.195 | 7 | −299548.50791 | 4.1044 4.1121 | −0.799 | 0.1468 |
| Our DFT code | r2scan+rvv10 | 500 | Ga2Hf16Mo8O1 | 56.195 | 9 | −299548.73600 |  | −1.033 | 0.3388 |
| Our DFT code | r2scan+rvv10 | 500 | H2 | 975.000 | 1 | −31.80139 | −10.7587 0.1264 | 0.000 | 0.0089 |
| Our DFT code | r2scan+rvv10 | 500 | O1H2 | 650.000 | 1 | −599.93122 | −7.5152 −0.2824 | −0.000 | 0.0027 |
